# Thermodynamic integration for S1: Ca2Sn5I2O6

Its self-consistent runs, the preliminary ones and those for corrections included. Energies and band edges depend on the cutoff and k-points, and different programs and functionals share no zero
| Program | Functional | Cutoff (eV) | Cell | Å³/atom | k-points | Energy (eV) | Pressure (GPa) | Largest force (eV/Å) |
| --- | --- | --- | --- | --- | --- | --- | --- | --- |
| VASP | r2scan+rvv10 | 600 | Ca4Sn10O12I4 | 23.556 | 10 | −509.09575 | −0.024 | 0.0491 |
| VASP | r2scan+rvv10 | 600 | Ca4Sn10O12I4 | 25.191 | 4 | −496.89550 | 2.040 | 4.4877 |
| VASP | r2scan+rvv10 | 600 | Ca8Sn20O24I8 | 24.882 | 3 | −1005.43332 | −0.297 | 4.6635 |
| VASP | r2scan+rvv10 | 600 | Ca8Sn20O24I8 | 28.093 | 3 | −986.30414 | −1.050 | 7.0462 |
| VASP | r2scan+rvv10 | 600 | Ca8Sn20O24I8 | 23.681 | 3 | −1015.72706 | 0.214 | 1.7736 |
| VASP | r2scan+rvv10 | 600 | Ca4Sn10O12I4 | 27.283 | 4 | −490.59279 | −2.134 | 3.6031 |
| VASP | r2scan+rvv10 | 600 | Ca8Sn20O24I8 | 27.614 | 3 | −992.30286 | −0.977 | 4.4548 |
| VASP | r2scan+rvv10 | 600 | Ca8Sn20O24I8 | 24.816 | 3 | −1008.60782 | −1.804 | 3.5587 |
| VASP | r2scan+rvv10 | 600 | Ca8Sn20O24I8 | 24.439 | 3 | −1010.75251 | −0.777 | 3.0026 |
| VASP | r2scan+rvv10 | 600 | Ca4Sn10O12I4 | 27.913 | 4 | −493.92089 | −2.763 | 3.8180 |
| VASP | r2scan+rvv10 | 600 | Ca8Sn20O24I8 | 23.761 | 3 | −1011.27416 | −0.431 | 3.2124 |
| VASP | r2scan+rvv10 | 600 | Ca8Sn20O24I8 | 22.953 | 3 | −1014.62142 | −0.095 | 1.7412 |
| VASP | r2scan+rvv10 | 600 | Ca8Sn20O24I8 | 23.395 | 3 | −1012.14834 | 0.163 | 3.3361 |
| VASP | r2scan+rvv10 | 600 | Ca4Sn10O12I4 | 31.231 | 4 | −489.40934 | −2.180 | 4.8462 |
